# A pull to the peak of the stress for F1-1: NaCuAgAuO2

Its self-consistent runs, the preliminary ones and those for corrections included. Energies and band edges depend on the cutoff and k-points, and different programs and functionals share no zero
| Program | Functional | Cutoff (eV) | Cell | Å³/atom | k-points | Energy (eV) | Pressure (GPa) | Largest force (eV/Å) |
| --- | --- | --- | --- | --- | --- | --- | --- | --- |
| Our DFT code | r2scan+rvv10 (spin) | 500 | Na4Ag4Cu4Au4O8 | 13.178 | 12 | −120067.71213 | −0.014 | 0.1457 |
| Our DFT code | r2scan+rvv10 (spin) | 500 | Na4Ag4Cu4Au4O8 | 13.211 | 40 | −120067.70002 | 0.010 | 0.0071 |
| Our DFT code | r2scan+rvv10 (spin) | 500 | Na4Ag4Cu4Au4O8 | 13.211 | 83 | −120067.70832 | 0.021 | 0.0141 |
| Our DFT code | r2scan+rvv10 (spin) | 500 | Na4Ag4Cu4Au4O8 | 13.269 | 65 | −120067.68479 | −0.390 | 0.0018 |
| Our DFT code | r2scan+rvv10 (spin) | 500 | Na4Ag4Cu4Au4O8 | 13.416 | 65 | −120067.66296 | −1.626 | 0.0006 |
| Our DFT code | r2scan+rvv10 (spin) | 500 | Na4Ag4Cu4Au4O8 | 13.386 | 65 | −120067.67554 | −0.766 | 0.0005 |
| Our DFT code | r2scan+rvv10 (spin) | 500 | Na4Ag4Cu4Au4O8 | 13.268 | 65 | −120067.68037 | −0.331 | 0.0013 |
| Our DFT code | r2scan+rvv10 (spin) | 500 | Na4Ag4Cu4Au4O8 | 13.237 | 65 | −120067.68565 | −0.355 | 0.0020 |
| Our DFT code | r2scan+rvv10 (spin) | 500 | Na4Ag4Cu4Au4O8 | 13.244 | 65 | −120067.68566 | −0.386 | 0.0021 |
| Our DFT code | r2scan+rvv10 (spin) | 500 | Na4Ag4Cu4Au4O8 | 13.241 | 65 | −120067.68566 | −0.367 | 0.0013 |
| Our DFT code | r2scan+rvv10 (spin) | 500 | Na4Ag4Cu4Au4O8 | 13.318 | 65 | −120067.55422 | −1.059 | 0.0021 |
| Our DFT code | r2scan+rvv10 (spin) | 500 | Na4Ag4Cu4Au4O8 | 13.324 | 65 | −120067.55438 | −1.112 | 0.0007 |
| Our DFT code | r2scan+rvv10 (spin) | 500 | Na4Ag4Cu4Au4O8 | 13.410 | 65 | −120067.19533 | −1.559 | 0.0096 |
| Our DFT code | r2scan+rvv10 (spin) | 500 | Na4Ag4Cu4Au4O8 | 13.470 | 65 | −120067.19819 | −1.915 | 0.0054 |
| Our DFT code | r2scan+rvv10 (spin) | 500 | Na4Ag4Cu4Au4O8 | 13.491 | 65 | −120067.19850 | −2.023 | 0.0051 |
| Our DFT code | r2scan+rvv10 (spin) | 500 | Na4Ag4Cu4Au4O8 | 13.635 | 65 | −120066.71180 | −2.184 | 0.0030 |
| Our DFT code | r2scan+rvv10 (spin) | 500 | Na4Ag4Cu4Au4O8 | 13.646 | 65 | −120066.71306 | −2.355 | 0.0071 |
| Our DFT code | r2scan+rvv10 (spin) | 500 | Na4Ag4Cu4Au4O8 | 13.777 | 65 | −120066.17824 | −2.073 | 0.0087 |
| Our DFT code | r2scan+rvv10 (spin) | 500 | Na4Ag4Cu4Au4O8 | 13.852 | 65 | −120066.18152 | −2.478 | 0.0043 |
| Our DFT code | r2scan+rvv10 (spin) | 500 | Na4Ag4Cu4Au4O8 | 14.039 | 65 | −120065.67591 | −1.791 | 0.0088 |
| Our DFT code | r2scan+rvv10 (spin) | 500 | Na4Ag4Cu4Au4O8 | 14.135 | 65 | −120065.68020 | −2.217 | 0.0057 |
| Our DFT code | r2scan+rvv10 (spin) | 500 | Na4Ag4Cu4Au4O8 | 13.752 | 65 | −120066.45018 | −2.515 | 0.0064 |
| Our DFT code | r2scan+rvv10 (spin) | 500 | Na4Ag4Cu4Au4O8 | 13.995 | 65 | −120065.92180 | −2.363 | 0.0057 |
| Our DFT code | r2scan+rvv10 (spin) | 500 | Na4Ag4Cu4Au4O8 | 13.924 | 65 | −120066.04932 | −2.438 | 0.0090 |
